# Powder patterns and thermal motion: Fr3Pd5, polymorph S128

DFT here is VASP in r²SCAN+rVV10.

Fr3Pd5 is treated as an alloy, with no charges.

Conventional cell of polymorph S128 at 300 K, from DFT's static cell and PET-MAD's expansion by zero-point and thermal motion together
| Space group | a (Å) | b | c | α (°) | β | γ |
| --- | --- | --- | --- | --- | --- | --- |
| P1 | 4.554 | 9.409 | 13.206 | 87.7 | 89.9 | 89.4 |

Its highest X-ray peaks from 2θ = 3.1° to 70°, simulated for a wavelength of 1.5406 Å and lines 0.12° wide, each given by the reflection that adds the most at its top
| h k l | d (Å) | 2θ (°) | Peak's height (highest = 100) |
| --- | --- | --- | --- |
| 0 1 0 | 9.401 | 9.40 | 100 |
| 0 1 3 | 4.048 | 21.94 | 22 |
| 0 1 −3 | 3.923 | 22.65 | 46 |
| 0 2 3 | 3.279 | 27.17 | 24 |
| 0 3 0 | 3.134 | 28.46 | 56 |
| 1 0 −5 | 2.282 | 39.46 | 41 |

Mean square displacements in S128 at 300 K, in PET-MAD (Å²)
| Pd | Fr |
| --- | --- |
| 0.0129 | 0.0195 |

Limits and warnings
Texture, absorption, anomalous scattering and diffuse scattering are left out.
The peaks' angles have no error bar, since PET-MAD's relaxed structure is too far from DFT's for their lines to be compared.
For these phonons DFT's structure of S128 was relaxed afresh in PET-MAD, which changed it by 6.3% in volume and up to 0.42 Å in an atom's place. Only the thermal motion and expansion come from the result, which can differ from the search's structure too.
For Fr in S128 52% of the rms force isn't harmonic at 300 K, so that element's motion is rough from there.
No neutron scattering length is tabulated for Fr in pymatgen, so there is no neutron pattern.

Potential
The potential here is PET-MAD (pet-mad-s v1.6.0), an open one that learned r²SCAN and covers these elements. It has no spin–orbit coupling, and no bar covers that. Fr is given a mass of 223.02, and the heat and damage of radioactive decay are left out.
